# A shear to the peak of the stress for S2: Ga2Sb5F21

Its self-consistent runs. A gap that is reported also takes in k-points off these meshes
| Program | Functional | Cutoff (eV) | Cell | Å³/atom | k-points | Energy (eV) | Band edges on its mesh (eV) | Pressure (GPa) | Largest force (eV/Å) |
| --- | --- | --- | --- | --- | --- | --- | --- | --- | --- |
| Our DFT code | r2scan+rvv10 | 500 | Ga2Sb5F21 | 14.292 | 22 | −57072.74433 | 3.2819 8.3917 | −0.209 | 0.0012 |
| Our DFT code | r2scan+rvv10 | 500 | Ga2Sb5F21 | 14.435 | 22 | −57072.73600 | 3.1388 8.2636 | −0.479 | 0.0014 |
| Our DFT code | r2scan+rvv10 | 500 | Ga2Sb5F21 | 14.435 | 22 | −57072.73201 | 3.1414 8.2474 | −0.516 | 0.0010 |
| Our DFT code | r2scan+rvv10 | 500 | Ga2Sb5F21 | 14.435 | 22 | −57072.73238 | 3.1454 8.2661 | −0.454 | 0.0014 |
| Our DFT code | r2scan+rvv10 | 500 | Ga2Sb5F21 | 14.292 | 22 | −57072.74269 | 3.2856 8.3916 | −0.190 | 0.0016 |
| Our DFT code | r2scan+rvv10 | 500 | Ga2Sb5F21 | 14.292 | 22 | −57072.74220 | 3.2822 8.3856 | −0.233 | 0.0012 |
| Our DFT code | r2scan+rvv10 | 500 | Ga2Sb5F21 | 14.158 | 22 | −57072.74894 | 3.4183 8.5076 | 0.021 | 0.0018 |
| Our DFT code | r2scan+rvv10 | 500 | Ga2Sb5F21 | 14.169 | 22 | −57072.74901 | 3.4063 8.4976 | −0.001 | 0.0018 |
| Our DFT code | r2scan+rvv10 | 500 | Ga2Sb5F21 | 13.790 | 22 | −57072.66160 | 3.8118 8.8778 | 0.841 | 0.0013 |
| Our DFT code | r2scan+rvv10 | 500 | Ga2Sb5F21 | 14.180 | 22 | −57072.70382 | 3.3579 8.5005 | −0.038 | 0.0014 |
| Our DFT code | r2scan+rvv10 | 500 | Ga2Sb5F21 | 14.171 | 22 | −57072.70470 | 3.3767 8.5176 | −0.005 | 0.0011 |
| Our DFT code | r2scan+rvv10 | 500 | Ga2Sb5F21 | 14.169 | 22 | −57072.70471 | 3.3790 8.5193 | −0.000 | 0.0013 |
| Our DFT code | r2scan+rvv10 | 500 | Ga2Sb5F21 | 14.167 | 22 | −57072.55412 | 3.4326 8.5484 | 0.088 | 0.0019 |
| Our DFT code | r2scan+rvv10 | 500 | Ga2Sb5F21 | 14.207 | 22 | −57072.55590 | 3.3989 8.5092 | 0.021 | 0.0014 |
| Our DFT code | r2scan+rvv10 | 500 | Ga2Sb5F21 | 14.219 | 22 | −57072.55660 | 3.3798 8.4936 | −0.008 | 0.0012 |
| Our DFT code | r2scan+rvv10 | 500 | Ga2Sb5F21 | 14.215 | 22 | −57072.55683 | 3.3849 8.4981 | −0.001 | 0.0011 |
| Our DFT code | r2scan+rvv10 | 500 | Ga2Sb5F21 | 14.260 | 22 | −57072.30908 | 3.3982 8.4295 | 0.022 | 0.0018 |
| Our DFT code | r2scan+rvv10 | 500 | Ga2Sb5F21 | 14.279 | 22 | −57072.30634 | 3.3740 8.3998 | −0.001 | 0.0019 |
| Our DFT code | r2scan+rvv10 | 500 | Ga2Sb5F21 | 14.280 | 22 | −57072.30440 | 3.3732 8.3945 | 0.000 | 0.0013 |
| Our DFT code | r2scan+rvv10 | 500 | Ga2Sb5F21 | 14.341 | 22 | −57071.97072 | 3.3713 8.2721 | 0.084 | 0.0012 |
| Our DFT code | r2scan+rvv10 | 500 | Ga2Sb5F21 | 14.371 | 22 | −57071.96285 | 3.3797 8.2219 | 0.076 | 0.0019 |
| Our DFT code | r2scan+rvv10 | 500 | Ga2Sb5F21 | 14.411 | 22 | −57071.95911 | 3.3689 8.1747 | 0.017 | 0.0009 |
| Our DFT code | r2scan+rvv10 | 500 | Ga2Sb5F21 | 14.432 | 22 | −57071.96160 | 3.3583 8.1586 | −0.009 | 0.0021 |
| Our DFT code | r2scan+rvv10 | 500 | Ga2Sb5F21 | 14.463 | 22 | −57071.96841 | 3.3520 8.1332 | −0.060 | 0.0021 |
| Our DFT code | r2scan+rvv10 | 500 | Ga2Sb5F21 | 14.491 | 22 | −57071.96841 | 3.3599 8.0596 | −0.267 | 0.0011 |
| Our DFT code | r2scan+rvv10 | 500 | Ga2Sb5F21 | 14.434 | 22 | −57071.97966 | 3.3756 8.1157 | −0.063 | 0.0012 |
| Our DFT code | r2scan+rvv10 | 500 | Ga2Sb5F21 | 14.398 | 22 | −57071.98075 | 3.4018 8.1214 | 0.003 | 0.0017 |
| Our DFT code | r2scan+rvv10 | 500 | Ga2Sb5F21 | 14.406 | 22 | −57071.98108 | 3.3944 8.1195 | −0.004 | 0.0012 |
| Our DFT code | r2scan+rvv10 | 500 | Ga2Sb5F21 | 14.423 | 22 | −57071.37245 | 3.7528 7.7698 | −0.236 | 0.0021 |
| Our DFT code | r2scan+rvv10 | 500 | Ga2Sb5F21 | 14.497 | 22 | −57071.53036 | 3.6474 7.7250 | −0.295 | 0.0009 |
| Our DFT code | r2scan+rvv10 | 500 | Ga2Sb5F21 | 14.457 | 22 | −57071.65120 | 3.6356 7.8182 | −0.044 | 0.0025 |
| Our DFT code | r2scan+rvv10 | 500 | Ga2Sb5F21 | 14.479 | 22 | −57071.68526 | 3.6264 7.8194 | 0.185 | 0.0023 |
| Our DFT code | r2scan+rvv10 | 500 | Ga2Sb5F21 | 14.590 | 22 | −57071.69658 | 3.5191 7.7186 | 0.149 | 0.0013 |
| Our DFT code | r2scan+rvv10 | 500 | Ga2Sb5F21 | 14.678 | 22 | −57071.69929 | 3.4343 7.6356 | 0.027 | 0.0015 |
| Our DFT code | r2scan+rvv10 | 500 | Ga2Sb5F21 | 14.697 | 22 | −57071.69961 | 3.4157 7.6190 | −0.003 | 0.0017 |
| Our DFT code | r2scan+rvv10 | 500 | Ga2Sb5F21 | 14.357 | 22 | −57072.13277 | 3.3173 8.2845 | 0.094 | 0.0021 |
| Our DFT code | r2scan+rvv10 | 500 | Ga2Sb5F21 | 14.397 | 22 | −57072.13119 | 3.3191 8.2367 | −0.016 | 0.0014 |
| Our DFT code | r2scan+rvv10 | 500 | Ga2Sb5F21 | 14.390 | 22 | −57072.13100 | 3.3283 8.2443 | 0.002 | 0.0023 |
| Our DFT code | r2scan+rvv10 | 500 | Ga2Sb5F21 | 14.365 | 22 | −57072.12974 | 3.3658 8.2655 | 0.045 | 0.0015 |
| Our DFT code | r2scan+rvv10 | 500 | Ga2Sb5F21 | 14.373 | 22 | −57072.13182 | 3.3480 8.2636 | 0.052 | 0.0019 |
| Our DFT code | r2scan+rvv10 | 500 | Ga2Sb5F21 | 14.375 | 22 | −57072.13304 | 3.3453 8.2625 | 0.053 | 0.0013 |
| Our DFT code | r2scan+rvv10 | 500 | Ga2Sb5F21 | 14.379 | 22 | −57072.13484 | 3.3395 8.2341 | −0.003 | 0.0022 |
| Our DFT code | r2scan+rvv10 | 500 | Ga2Sb5F21 | 14.390 | 22 | −57072.13468 | 3.3275 8.2374 | 0.004 | 0.0009 |
| Our DFT code | r2scan+rvv10 | 500 | Ga2Sb5F21 | 14.389 | 22 | −57072.13487 | 3.3280 8.2345 | −0.003 | 0.0018 |
| Our DFT code | r2scan+rvv10 | 500 | Ga2Sb5F21 | 14.552 | 22 | −57071.82713 | 3.4392 7.8598 | 0.010 | 0.0021 |
| Our DFT code | r2scan+rvv10 | 500 | Ga2Sb5F21 | 14.505 | 22 | −57071.82076 | 3.4827 7.8598 | −0.092 | 0.0020 |
| Our DFT code | r2scan+rvv10 | 500 | Ga2Sb5F21 | 14.500 | 22 | −57071.82666 | 3.4870 7.8829 | −0.021 | 0.0013 |
| Our DFT code | r2scan+rvv10 | 500 | Ga2Sb5F21 | 14.490 | 22 | −57071.82616 | 3.4956 7.8912 | −0.008 | 0.0012 |
| Our DFT code | r2scan+rvv10 | 500 | Ga2Sb5F21 | 14.398 | 22 | −57072.05959 | 3.3550 8.1784 | −0.008 | 0.0020 |
| Our DFT code | r2scan+rvv10 | 500 | Ga2Sb5F21 | 14.448 | 22 | −57071.90175 | 3.4211 8.0125 | −0.018 | 0.0016 |
| Our DFT code | r2scan+rvv10 | 500 | Ga2Sb5F21 | 14.433 | 22 | −57071.90126 | 3.4420 8.0249 | −0.021 | 0.0016 |
| Our DFT code | r2scan+rvv10 | 500 | Ga2Sb5F21 | 14.424 | 22 | −57071.90119 | 3.4508 8.0355 | −0.006 | 0.0018 |
